# Optical properties: SiMo3H22, polymorph S1

The nominal charges in SiMo3H22 are Si +4, Mo +6 and H -1.

Optical properties of SiMo3H22 in polymorph S1
Structure: S1 (P1), 52 atoms
Method: independent electrons in r²SCAN+rVV10, with an assumed damping of 0.1 eV
Left out: excitons, local fields (not in the ±; a field response has them), transitions that need a phonon, spin–orbit coupling in the spectrum, bands over 24 eV up, off-diagonal parts between bands
Not reliable: VASP's plasma energy along an axis with only two k-points, where symmetry can cancel the velocity, and so the anisotropy and the infrared along it
Not in the ±: the smearing and the few k-points, which can lower or raise VASP's plasma energy, in other structures often by over 10%


VASP, squared plasma energy along x, y, z (eV²; no gap; filling smeared by 0.2 eV; no spin)
12×7×2: 4.474, 3.134, 0.000
13×8×2: 4.247, 3.013, 0.000
14×8×2: 3.810, 3.005, 0.000
mean: 4.177, 3.051, 0.000
no free electrons' plasma edge (ε₁ is already positive at 0.1 eV) along: z

First and highest prominent peaks of the mean ε₂ between bands from 0.3 to 10 eV
1.10 eV: 8.45
8.76 eV: 2.16

Highest prominent peak of the loss function below 24 eV
20.2 eV: 1.61

Colour of reflected daylight (CIELAB)
L* 55, a* 2, b* 2

Values (of the mean spectrum of three close k-meshes; ± is their scatter, and at least the last digit; the count along a₃ wasn't varied)
Plasma energy of the free electrons, as a root mean square (eV): 1.55 ± 0.04
Greatest principal plasma energy (eV): 2.04 ± 0.08
Plasma edge along x, where ε₁ first rises through zero (eV): 0.62 ± 0.06
Plasma edge along y, where ε₁ first rises through zero (eV): 0.44 ± 0.01
Reflectance at 193 nm (%): 11.2 ± 0.1
Reflectance at 450 nm (%): 21.7 ± 0.1
Reflectance at 589 nm (%): 24.1 ± 0.4
Reflectance at 1550 nm (%): 32.9 ± 0.5

Wall time and hardware
Rough PBE steps, only to start the orbitals (for the spectrum), in VASP at 600 eV, 52 atoms of S1 (P1), 39 k-points, 116 bands: 657 s on 16 CPU cores (AMD EPYC)
r²SCAN+rVV10, self-consistent (for the spectrum), in VASP at 600 eV, 52 atoms of S1 (P1), 39 k-points, 116 bands: 2178 s on 16 CPU cores (AMD EPYC)
r²SCAN+rVV10, dielectric function at the held density (for the spectrum), in VASP at 600 eV, 52 atoms of S1 (P1), 86 k-points, 240 bands: 2290 s on 16 CPU cores (AMD EPYC)
r²SCAN+rVV10, dielectric function at the held density (for the spectrum), in VASP at 600 eV, 52 atoms of S1 (P1), 106 k-points, 240 bands: 2849 s on 16 CPU cores (AMD EPYC)
r²SCAN+rVV10, dielectric function at the held density (for the spectrum), in VASP at 600 eV, 52 atoms of S1 (P1), 116 k-points, 240 bands: 3061 s on 16 CPU cores (AMD EPYC)

Further known sources of error: the limited number of empty bands.
